# Phonons of S7 in DFT: KGdAl8O14

Calculated with VASP (r²SCAN+rVV10) and phonopy.

## The displacements

| Run | Atom | Displacement (Å) | Energy above the undisplaced cell (meV) | Restoring force over displacement (eV/Å²) | Electronic steps |
| --- | --- | --- | --- | --- | --- |
| 1 | O 1 | 0.0031 0.0171 −0.0100 | 1.77 | 8.896 | 30 |
| 2 | O 1 | 0.0031 −0.0171 −0.0100 | 3.66 | 18.781 | 28 |
| 3 | O 1 | −0.0181 −0.0000 −0.0085 | 5.65 | 28.671 | 28 |
| 4 | O 9 | 0.0031 0.0171 −0.0100 | 1.60 | 8.050 | 28 |
| 5 | O 9 | 0.0031 −0.0171 −0.0100 | 6.04 | 30.446 | 28 |
| 6 | O 9 | −0.0181 −0.0000 −0.0085 | 2.08 | 10.965 | 29 |
| 7 | O 13 | 0.0031 0.0171 −0.0100 | 6.14 | 30.444 | 28 |
| 8 | O 13 | 0.0031 −0.0171 −0.0100 | 6.65 | 33.719 | 27 |
| 9 | O 13 | −0.0181 −0.0000 −0.0085 | 1.71 | 7.897 | 28 |
| 10 | O 21 | 0.0031 0.0171 −0.0100 | 2.55 | 11.998 | 28 |
| 11 | O 21 | −0.0181 −0.0000 −0.0085 | 7.01 | 35.163 | 28 |
| 12 | O 25 | 0.0031 0.0171 −0.0100 | 2.13 | 11.154 | 29 |
| 13 | O 25 | −0.0181 −0.0000 −0.0085 | 5.26 | 26.266 | 28 |
| 14 | O 29 | 0.0031 0.0171 −0.0100 | 5.12 | 25.219 | 28 |
| 15 | O 29 | 0.0031 −0.0171 −0.0100 | 1.68 | 9.218 | 30 |
| 16 | O 29 | −0.0181 −0.0000 −0.0085 | 1.83 | 9.814 | 29 |
| 17 | O 33 | 0.0031 0.0171 −0.0100 | 6.87 | 34.136 | 29 |
| 18 | O 33 | 0.0031 −0.0171 −0.0100 | 7.00 | 34.748 | 28 |
| 19 | O 33 | −0.0181 −0.0000 −0.0085 | 1.29 | 6.676 | 28 |
| 20 | O 45 | 0.0031 0.0171 −0.0100 | 3.94 | 19.827 | 28 |
| 21 | O 45 | 0.0031 −0.0171 −0.0100 | 1.64 | 8.155 | 29 |
| 22 | O 45 | −0.0181 −0.0000 −0.0085 | 5.56 | 28.316 | 30 |
| 23 | Al 57 | 0.0031 0.0171 −0.0100 | 7.59 | 38.424 | 28 |
| 24 | Al 57 | 0.0031 −0.0171 −0.0100 | 5.90 | 29.601 | 28 |
| 25 | Al 57 | −0.0181 −0.0000 −0.0085 | 5.20 | 25.739 | 28 |
| 26 | Al 61 | 0.0031 0.0171 −0.0100 | 5.94 | 29.549 | 29 |
| 27 | Al 61 | 0.0031 −0.0171 −0.0100 | 5.50 | 27.275 | 29 |
| 28 | Al 61 | −0.0181 −0.0000 −0.0085 | 5.65 | 28.732 | 28 |
| 29 | Al 65 | 0.0031 0.0171 −0.0100 | 6.75 | 33.251 | 28 |
| 30 | Al 65 | 0.0031 −0.0171 −0.0100 | 5.84 | 29.332 | 28 |
| 31 | Al 65 | −0.0181 −0.0000 −0.0085 | 4.46 | 22.466 | 28 |
| 32 | Al 69 | 0.0031 0.0171 −0.0100 | 6.71 | 33.805 | 29 |
| 33 | Al 69 | 0.0031 −0.0171 −0.0100 | 5.47 | 27.630 | 28 |
| 34 | Al 69 | −0.0181 −0.0000 −0.0085 | 5.82 | 29.369 | 28 |
| 35 | K 89 | 0.0031 0.0171 −0.0100 | 0.46 | 5.713 | 28 |
| 36 | K 89 | −0.0181 −0.0000 −0.0085 | 1.00 | 5.015 | 28 |
| 37 | Gd 93 | 0.0031 0.0171 −0.0100 | 2.57 | 12.443 | 29 |
| 38 | Gd 93 | −0.0181 −0.0000 −0.0085 | 2.59 | 13.010 | 29 |
| 39 | O 1 | −0.0031 −0.0171 0.0100 | 1.79 | 8.921 | 27 |
| 40 | O 1 | −0.0031 0.0171 0.0100 | 3.68 | 17.882 | 29 |
| 41 | O 1 | 0.0181 0.0000 0.0085 | 5.54 | 27.152 | 29 |
| 42 | O 9 | −0.0031 −0.0171 0.0100 | 1.59 | 8.029 | 28 |
| 43 | O 9 | −0.0031 0.0171 0.0100 | 5.99 | 29.773 | 29 |
| 44 | O 9 | 0.0181 0.0000 0.0085 | 2.30 | 10.985 | 28 |
| 45 | O 13 | −0.0031 −0.0171 0.0100 | 5.77 | 29.124 | 28 |
| 46 | O 13 | −0.0031 0.0171 0.0100 | 6.46 | 31.849 | 29 |
| 47 | O 13 | 0.0181 0.0000 0.0085 | 1.47 | 8.075 | 28 |
| 48 | O 21 | −0.0031 −0.0171 0.0100 | 2.26 | 12.184 | 29 |
| 49 | O 25 | −0.0031 −0.0171 0.0100 | 2.31 | 11.119 | 27 |
| 50 | O 29 | −0.0031 −0.0171 0.0100 | 4.76 | 24.124 | 28 |
| 51 | O 29 | −0.0031 0.0171 0.0100 | 1.96 | 9.032 | 29 |
| 52 | O 29 | 0.0181 0.0000 0.0085 | 2.09 | 9.836 | 29 |
| 53 | O 33 | −0.0031 −0.0171 0.0100 | 7.04 | 35.582 | 28 |
| 54 | O 33 | −0.0031 0.0171 0.0100 | 7.21 | 36.511 | 29 |
| 55 | O 33 | 0.0181 0.0000 0.0085 | 1.34 | 6.540 | 27 |
| 56 | O 45 | −0.0031 −0.0171 0.0100 | 3.83 | 19.025 | 29 |
| 57 | O 45 | −0.0031 0.0171 0.0100 | 1.61 | 8.184 | 28 |
| 58 | O 45 | 0.0181 0.0000 0.0085 | 5.49 | 26.874 | 28 |
| 59 | Al 57 | −0.0031 −0.0171 0.0100 | 7.47 | 36.972 | 26 |
| 60 | Al 57 | −0.0031 0.0171 0.0100 | 5.73 | 28.618 | 29 |
| 61 | Al 57 | 0.0181 0.0000 0.0085 | 5.49 | 27.743 | 29 |
| 62 | Al 61 | −0.0031 −0.0171 0.0100 | 6.18 | 31.098 | 28 |
| 63 | Al 61 | −0.0031 0.0171 0.0100 | 5.62 | 28.378 | 27 |
| 64 | Al 61 | 0.0181 0.0000 0.0085 | 5.49 | 26.938 | 29 |
| 65 | Al 65 | −0.0031 −0.0171 0.0100 | 6.96 | 35.401 | 27 |
| 66 | Al 65 | −0.0031 0.0171 0.0100 | 5.94 | 29.574 | 27 |
| 67 | Al 65 | 0.0181 0.0000 0.0085 | 4.66 | 23.154 | 29 |
| 68 | Al 69 | −0.0031 −0.0171 0.0100 | 6.35 | 31.613 | 27 |
| 69 | Al 69 | −0.0031 0.0171 0.0100 | 5.51 | 27.276 | 29 |
| 70 | Al 69 | 0.0181 0.0000 0.0085 | 5.70 | 28.324 | 29 |
| 71 | K 89 | −0.0031 −0.0171 0.0100 | 1.81 | 5.668 | 28 |
| 72 | Gd 93 | −0.0031 −0.0171 0.0100 | 2.33 | 12.201 | 27 |
| 73 | O 21 | 0.0181 0.0000 0.0085 | 7.01 | 35.165 | 28 |
| 74 | O 25 | 0.0181 0.0000 0.0085 | 5.25 | 26.270 | 29 |
| 75 | K 89 | 0.0181 0.0000 0.0085 | 1.00 | 5.020 | 28 |
| 76 | Gd 93 | 0.0181 0.0000 0.0085 | 2.59 | 12.987 | 28 |

## The run that the report quotes

```
DAV:  23    -0.104477143391E+04   -0.70225E-06   -0.33690E-04  2864   0.102E-01    0.140E+00
DAV:  24    -0.104477149898E+04   -0.65064E-04   -0.32334E-04  2736   0.637E-02    0.820E-01
DAV:  25    -0.104477154399E+04   -0.45014E-04   -0.10320E-04  2648   0.866E-02    0.638E-02
DAV:  26    -0.104477156276E+04   -0.18775E-04   -0.58271E-05  1992   0.199E-02    0.697E-02
DAV:  27    -0.104477156877E+04   -0.60010E-05   -0.12615E-05  1544   0.955E-03    0.278E-02
DAV:  28    -0.104477157619E+04   -0.74248E-05   -0.38328E-06  1376   0.114E-02    0.914E-02
DAV:  29    -0.104477157656E+04   -0.36834E-06   -0.24200E-06  1104   0.936E-03
   1 F= -.10447716E+04 E0= -.10447716E+04  d E =-.461930E-26  mag=    28.0000
```

```
  FREE ENERGIE OF THE ION-ELECTRON SYSTEM (eV)
  ---------------------------------------------------
  free  energy   TOTEN  =     -1044.77157656 eV

  energy  without entropy=    -1044.77157656  energy(sigma->0) =    -1044.77157656
 POSITION                                       TOTAL-FORCE (eV/Angst)
 -----------------------------------------------------------------------------------
     -1.09169      0.53672     -4.43013        -0.003625     -0.001625     -0.001901
      0.54650      0.53672     -9.69604        -0.018912      0.007862     -0.020344
     -5.91506     -3.96662     -9.69893        -0.003215     -0.001669     -0.005178
     -5.91506      5.04006     -9.69893        -0.006516     -0.000793     -0.001764
     -6.91685      0.53672    -11.37337         0.003132     -0.002913      0.002158
     -8.55504      0.53672     -6.10746         0.002323     -0.001785      0.003980
     -2.09348      5.04006     -6.10457         0.000946      0.001335      0.008677
     -2.09348     -3.96662     -6.10457         0.016117      0.022005     -0.009343
     -4.15672      0.18426    -11.96300        -0.001227      0.000670     -0.001827
     -5.79491      0.18426     -6.69710        -0.008104      0.000464     -0.001815
      0.66665      4.68760     -6.69421        -0.004240      0.000243      0.003772
      0.66665     -4.31908     -6.69421        -0.003989     -0.002188     -0.004250
     -5.67513      6.68267     -7.36665         0.006133     -0.000844      0.004992
     -5.67513     -2.32402     -7.36665         0.004533     -0.001327      0.000219
      0.78643      2.17932     -7.36376         0.007766     -0.010103      0.002391
     -0.85176      2.17932     -2.09785         0.003003     -0.007563      0.002712
     -2.33342      6.68267     -8.43685        -0.007618      0.006665      0.004166
     -2.33342     -2.32402     -8.43685        -0.005475      0.001663     -0.008860
     -7.15678      2.17932    -13.70565        -0.005509     -0.006682     -0.002600
     -8.79498      2.17932     -8.43974        -0.005670     -0.005380     -0.001796
     -4.00427     -4.69570     -7.90175        -0.002830     -0.006997     -0.010486
     -4.00427      4.31099     -7.90175        -0.005328     -0.005827      0.004143
      0.81910     -0.19236     -2.63295        -0.001321     -0.006678      0.000829
      2.45729     -0.19236     -7.89886        -0.002769     -0.007214     -0.002980
     -3.18518     -4.15418    -10.53470        -0.000323      0.005839     -0.000375
     -4.82337     -4.15418     -5.26880        -0.018805      0.026894     -0.000420
      1.63819      0.34916     -5.26591         0.000063      0.003520     -0.000387
      1.63819     -8.65752     -5.26591        -0.003350      0.003194      0.000077
     -6.65255     -0.49906     -4.24526        -0.007728     -0.003300      0.000305
     -5.01435     -0.49906     -9.51117        -0.003843     -0.006770     -0.005398
     -0.19099     -5.00241     -4.24237         0.001948     -0.007712     -0.003096
     -0.19099      4.00428     -4.24237        -0.007334     -0.005901     -0.001786
     -1.41041      2.36917    -10.87208         0.101249     -0.796738     -0.070281
     -3.04550      2.35211     -5.61614        -0.003060     -0.003444      0.003715
     -7.86887      6.85545    -10.88494        -0.002991      0.000148      0.002413
     -7.86887     -2.15123    -10.88494        -0.002094     -0.000682      0.001414
     -3.85182      0.18426     -3.84050         0.006155      0.002649      0.009521
     -2.21363      0.18426     -9.10641         0.013677      0.006691     -0.015482
     -8.67519     -4.31908     -9.10929         0.008049     -0.000733      0.001551
     -8.67519      4.68760     -9.10929         0.007023     -0.000388      0.002746
     -1.35600     -0.49906    -11.55824         0.009791      0.038517      0.009723
     -2.99419     -0.49906     -6.29234         0.008265     -0.003493      0.001759
     -7.81756      4.00428    -11.56113         0.006856     -0.006093      0.003055
     -7.81756     -5.00241    -11.56113         0.007519     -0.006043      0.002565
     -1.96410     -0.41044     -1.80801        -0.009278      0.003423      0.001941
     -0.32590     -0.41044     -7.07392        -0.003754      0.002424     -0.005789
     -6.78746     -4.91378     -7.07681        -0.006583     -0.000090     -0.004142
     -6.78746      4.09290     -7.07681        -0.003912      0.001169     -0.000345
     -6.60123      2.35211     -4.92145         0.003648     -0.004181      0.001687
     -4.96304      2.35211    -10.18736        -0.001058     -0.007813     -0.002992
     -0.13967     -2.15123     -4.91856         0.005000      0.003028     -0.001439
     -0.13967      6.85545     -4.91856         0.000724      0.003633     -0.001754
     -6.04445     -0.41044    -13.99549         0.003895      0.001638      0.002381
     -7.68264     -0.41044     -8.72958         0.003465      0.001680      0.001117
     -1.22108      4.09290     -8.72670         0.008833      0.033428      0.044699
     -1.22108     -4.91378     -8.72670         0.003962     -0.000548     -0.000368
     -2.75005      0.76805     -5.05588        -0.000255      0.002938     -0.003662
     -1.11186      0.76805    -10.32179        -0.051145      0.258794     -0.054733
     -7.57342     -3.73529    -10.32467        -0.002290      0.000882      0.000902
     -7.57342      5.27139    -10.32467        -0.000393      0.000042     -0.000172
     -4.41226     -0.79607    -13.39005        -0.002845     -0.001738     -0.003937
     -6.05045     -0.79607     -8.12414        -0.001161     -0.000710      0.001819
      0.41111      3.70727     -8.12126        -0.018794      0.007401     -0.011000
      0.41111     -5.29941     -8.12126        -0.000549      0.005307      0.000167
      1.72167     -0.50271    -10.56938         0.008038     -0.009714     -0.001072
      0.08348     -0.50271     -5.30348        -0.001466     -0.006537      0.001222
     -4.73989      4.00063    -10.57227         0.012916      0.000999      0.000632
     -4.73989     -5.00605    -10.57227        -0.001945     -0.000752      0.000948
     -7.27770      0.54343    -13.13684        -0.000398      0.000358     -0.000556
     -8.91589      0.54343     -7.87093        -0.000218     -0.001141     -0.001718
     -2.45433      5.04677     -7.86805         0.011696     -0.015139     -0.014261
     -2.45433     -3.95991     -7.86805        -0.002194     -0.003940      0.014335
     -9.73022     -0.50271     -5.23412         0.003175     -0.004795     -0.000776
     -8.09203     -0.50271    -10.50003         0.001420     -0.004042      0.001153
     -3.26866     -5.00605     -5.23123        -0.053460      0.401932      0.108528
     -3.26866      4.00063     -5.23123         0.003437     -0.002336     -0.001774
     -3.59629     -0.79607     -2.41345         0.009389     -0.010689     -0.017187
     -1.95809     -0.79607     -7.67936        -0.000057     -0.004350      0.007898
     -8.41965     -5.29941     -7.68225         0.001402      0.003012      0.001185
     -8.41965      3.70727     -7.68225         0.000457      0.001930     -0.000134
     -5.25850      0.76805    -10.74762        -0.002185      0.007045      0.003569
     -6.89669      0.76805     -5.48172         0.001564      0.000586     -0.002702
     -0.43513      5.27139     -5.47883         0.002099     -0.003266     -0.004051
     -0.43513     -3.73529     -5.47883        -0.011564     -0.002317     -0.000778
     -0.73084      0.54343     -2.66666         0.005172     -0.000481     -0.002020
      0.90735      0.54343     -7.93257         0.002612      0.002785      0.012453
     -5.55421     -3.95991     -7.93545         0.004639     -0.003170      0.006877
     -5.55421      5.04677     -7.93545         0.004188     -0.005165     -0.001928
     -4.00427     -7.25815     -7.90175         0.006445      0.051521      0.017326
     -4.00427      1.74853     -7.90175         0.001253      0.042052     -0.001230
      0.81910     -2.75481     -2.63295        -0.000420      0.037298     -0.000667
      2.45729     -2.75481     -7.89886        -0.000075      0.037762      0.000480
     -3.18518     -1.60764    -10.53470        -0.011472     -0.016798      0.006417
     -4.82337     -1.60764     -5.26880         0.000784     -0.018780     -0.003103
      1.63819      2.89570     -5.26591        -0.000404     -0.002904     -0.002148
      1.63819     -6.11098     -5.26591        -0.001013      0.000855      0.002191
 -----------------------------------------------------------------------------------
    total drift:                               -0.000068      0.002743      0.000114
```

## Frequencies at the wave vectors that the supercell holds, in THz

(0.000, 0.500, 0.500): 1.01 2.20 2.45 2.97 3.01 3.53 3.87 4.02 4.26 4.52 4.99 5.20 5.36 5.39 6.00 6.05 6.44 6.68 6.79 6.92 7.55 7.69 8.19 8.63 8.68 8.93 9.12 9.63 10.07 10.56 10.76 10.82 11.12 11.12 11.28 11.62 11.98 12.00 12.80 12.88 13.42 13.56 15.52 16.94 17.18 17.38 17.61 18.48 18.94 19.02 19.36 19.60 20.31 20.37 20.40 21.51 21.72 21.90 22.82 23.39 23.55 24.12 24.48 24.50 25.95 26.32 27.01 27.29 28.06 28.93 29.65 30.99

(0.500, 0.500, 0.000): 2.40 2.72 3.10 3.20 3.29 3.64 3.94 4.36 4.81 5.00 5.30 5.54 5.73 6.12 6.48 6.54 6.89 7.22 7.43 7.66 7.85 8.06 8.46 8.85 9.05 9.18 9.36 9.52 9.92 10.11 10.27 10.57 10.76 11.10 11.25 11.59 12.16 12.43 12.62 13.06 13.67 14.15 14.70 15.20 15.74 16.83 17.77 17.94 18.22 18.75 19.76 20.16 20.42 20.91 21.31 21.42 21.76 22.37 22.95 23.33 23.57 23.79 24.69 25.21 25.36 26.55 26.92 27.78 28.15 28.69 29.92 30.46

Further known sources of error: the form of the fit or interpolation.
